# More states and competing phases in DFT: ZnCr2CuI2Br8

DFT here is VASP in r²SCAN+rVV10.

ZnI2, as DFT relaxed it:
P42/nmc (origin choice 1); a 4.166, b 4.166, c 12.411, α 90.0, β 90.0, γ 90.0
Zn 2b 0.000 0.000 0.500
I 4d 0.500 0.000 0.129
Zn has 4 I at 2.63 Å.

The relaxation of ZnI2 on the coarser k-mesh, printed by the script:
step   energy/eV  volume/Å³  force/(eV/Å)  pressure/GPa  cycles
   1  -118.32375    224.837        0.0446        -0.322      12
   2  -118.33454     220.36         0.048        -0.074      14
   3  -118.33883    215.457        0.0029         0.021      16

VASP's OSZICAR for ZnI2, on the final 6×6×2 k-mesh:
       N       E                     dE             d eps       ncg     rms          rms(c)
DAV:   1    -0.118426712677E+03   -0.11843E+03   -0.17037E+00  2600   0.248E+01    0.250E+00
DAV:   2    -0.118374204521E+03    0.52508E-01   -0.43276E-01  2336   0.213E+01    0.152E+00
DAV:   3    -0.118376528460E+03   -0.23239E-02   -0.19949E-02  2720   0.376E+00    0.691E-01
DAV:   4    -0.118376239557E+03    0.28890E-03   -0.27633E-03  2240   0.589E-01    0.597E-02
DAV:   5    -0.118376226224E+03    0.13333E-04   -0.20569E-04  2624   0.254E-01    0.759E-02
DAV:   6    -0.118376227522E+03   -0.12982E-05   -0.12685E-05  2296   0.236E-02
   1 F= -.11837623E+03 E0= -.11837623E+03  d E =-.163106E-11

Cu4I5, as DFT relaxed it:
I-4; a 9.331, b 9.331, c 5.920, α 90.0, β 90.0, γ 90.0
Cu 8g 0.101 0.797 0.244
I 2b 0.000 0.000 0.500
I 8g 0.195 0.598 0.507
Cu has 4 I at 2.56–2.61 Å.

The relaxation of Cu4I5 on the coarser k-mesh, printed by the script:
step   energy/eV  volume/Å³  force/(eV/Å)  pressure/GPa  cycles
   1  -165.81902    264.398        0.0363        -0.879       9
   2  -165.83467    259.145        0.0362        -0.296      25
   3  -165.83847     257.73          0.01        -0.046      15

VASP's OSZICAR for Cu4I5, on the final 7×5×5 k-mesh:
       N       E                     dE             d eps       ncg     rms          rms(c)
DAV:   1    -0.166124468433E+03   -0.16612E+03   -0.39112E+00 12324   0.184E+01    0.619E+00
DAV:   2    -0.165954659065E+03    0.16981E+00   -0.36187E+00 11432   0.331E+01    0.436E+00
DAV:   3    -0.165855892793E+03    0.98766E-01   -0.60706E-01 12200   0.119E+01    0.121E+00
DAV:   4    -0.165860340668E+03   -0.44479E-02   -0.50806E-02 15718   0.230E+00    0.436E-01
DAV:   5    -0.165858685104E+03    0.16556E-02   -0.10437E-02 12184   0.153E+00    0.163E-01
DAV:   6    -0.165858819387E+03   -0.13428E-03   -0.98105E-04 12142   0.186E-01    0.875E-02
DAV:   7    -0.165858817097E+03    0.22895E-05   -0.38931E-05 14168   0.502E-02    0.400E-02
DAV:   8    -0.165858817289E+03   -0.19171E-06   -0.28691E-05 11156   0.623E-02    0.252E-02
DAV:   9    -0.165858817620E+03   -0.33102E-06   -0.25285E-06  5784   0.114E-02
   1 F= -.16585882E+03 E0= -.16584733E+03  d E =-.229756E-01

ZnCu2I4, as DFT relaxed it:
I-42m; a 6.003, b 6.003, c 11.796, α 90.0, β 90.0, γ 90.0
Zn 2b 0.500 0.500 0.000
Cu 4d 0.500 0.000 0.750
I 8i 0.257 0.743 0.623
Zn has 4 I at 2.62 Å; Cu has 4 I at 2.60 Å.

The relaxation of ZnCu2I4 on the coarser k-mesh, printed by the script:
step   energy/eV  volume/Å³  force/(eV/Å)  pressure/GPa  cycles
   1  -129.64962    216.014        0.0304        -0.479      10
   2  -129.65352    211.723        0.0352         0.035      13
   3  -129.66257    212.566         0.002        -0.011      13

VASP's OSZICAR for ZnCu2I4, on the final 5×5×4 k-mesh:
       N       E                     dE             d eps       ncg     rms          rms(c)
DAV:   1    -0.130523786524E+03   -0.13052E+03   -0.83438E+00  4376   0.435E+01    0.112E+01
DAV:   2    -0.129726458783E+03    0.79733E+00   -0.80816E+00  3816   0.674E+01    0.602E+00
DAV:   3    -0.129656037402E+03    0.70421E-01   -0.11775E+00  4144   0.145E+01    0.171E+00
DAV:   4    -0.129669410515E+03   -0.13373E-01   -0.14097E-01  4424   0.281E+00    0.103E+00
DAV:   5    -0.129668653596E+03    0.75692E-03   -0.27531E-02  4440   0.254E+00    0.258E-01
DAV:   6    -0.129667900206E+03    0.75339E-03   -0.58561E-03  4240   0.122E+00    0.731E-02
DAV:   7    -0.129667938850E+03   -0.38643E-04   -0.70645E-04  4824   0.202E-01    0.467E-02
DAV:   8    -0.129667939937E+03   -0.10876E-05   -0.19721E-04  4768   0.235E-01    0.254E-02
DAV:   9    -0.129667939951E+03   -0.13413E-07   -0.32348E-05  3984   0.837E-02    0.513E-03
DAV:  10    -0.129667939130E+03    0.82029E-06   -0.35218E-06  2104   0.267E-02
   1 F= -.12966794E+03 E0= -.12966794E+03  d E =-.899368E-20

Cu3I4, as DFT relaxed it:
P-43m; a 5.887, b 5.887, c 5.887, α 90.0, β 90.0, γ 90.0
Cu 3d 0.000 0.000 0.500
I 4e 0.744 0.256 0.744
Cu has 4 I at 2.57 Å.

The relaxation of Cu3I4 on the coarser k-mesh, printed by the script:
step   energy/eV  volume/Å³  force/(eV/Å)  pressure/GPa  cycles
   1  -130.53468    208.903        0.0394        -0.862      10
   2  -130.54547    204.753        0.0437         -0.21      15
   3  -130.54703    204.228        0.0065        -0.082      14
   4  -130.54671    203.665        0.0053         0.099      14
   5  -130.54705    203.975        0.0004        -0.037      15

VASP's OSZICAR for Cu3I4, on the final 6×6×6 k-mesh:
       N       E                     dE             d eps       ncg     rms          rms(c)
DAV:   1    -0.130785882322E+03   -0.13079E+03   -0.31794E+00  2416   0.184E+01    0.555E+00
DAV:   2    -0.130654269088E+03    0.13161E+00   -0.30546E+00  2304   0.344E+01    0.422E+00
DAV:   3    -0.130548185047E+03    0.10608E+00   -0.52748E-01  2452   0.126E+01    0.105E+00
DAV:   4    -0.130551646666E+03   -0.34616E-02   -0.36379E-02  2964   0.221E+00    0.374E-01
DAV:   5    -0.130550507962E+03    0.11387E-02   -0.64628E-03  2424   0.137E+00    0.112E-01
DAV:   6    -0.130550576195E+03   -0.68233E-04   -0.54403E-04  2304   0.147E-01    0.740E-02
DAV:   7    -0.130550574059E+03    0.21359E-05   -0.12242E-05  2292   0.300E-02    0.397E-02
DAV:   8    -0.130550567514E+03    0.65448E-05   -0.38673E-05  2296   0.107E-01    0.675E-03
DAV:   9    -0.130550568556E+03   -0.10422E-05   -0.57636E-06  1484   0.165E-02
   1 F= -.13055057E+03 E0= -.13053849E+03  d E =-.241589E-01

CuI, as DFT relaxed it:
F-43m; a 5.984, b 5.984, c 5.984, α 90.0, β 90.0, γ 90.0
Cu 4a 0.000 0.000 0.000
I 4c 0.250 0.250 0.250
Cu has 4 I at 2.59 Å.

The relaxation of CuI on the coarser k-mesh, printed by the script:
step  energy/eV  volume/Å³  force/(eV/Å)  pressure/GPa  cycles
   1  -35.21668      54.25             0        -0.625       8
   2  -35.21744     53.173             0         0.251      11
   3  -35.21813     53.573             0        -0.071      11

VASP's OSZICAR for CuI, on the final 7×7×7 k-mesh:
       N       E                     dE             d eps       ncg     rms          rms(c)
DAV:   1    -0.353660452926E+02   -0.35366E+02   -0.15287E+00  1536   0.102E+01    0.426E+00
DAV:   2    -0.352813485298E+02    0.84697E-01   -0.21625E+00  1776   0.159E+01    0.263E+00
DAV:   3    -0.352251608797E+02    0.56188E-01   -0.43620E-01  1728   0.582E+00    0.629E-01
DAV:   4    -0.352254847533E+02   -0.32387E-03   -0.75972E-03  1696   0.671E-01    0.438E-01
DAV:   5    -0.352255708156E+02   -0.86062E-04   -0.44479E-04  1728   0.873E-02    0.798E-02
DAV:   6    -0.352255583754E+02    0.12440E-04   -0.70327E-05  1824   0.758E-02    0.126E-02
DAV:   7    -0.352255598412E+02   -0.14658E-05   -0.35249E-06  1744   0.832E-03    0.641E-03
DAV:   8    -0.352255596888E+02    0.15238E-06   -0.11685E-06  1632   0.104E-02
   1 F= -.35225560E+02 E0= -.35225560E+02  d E =-.160421E-21

CrIBr2, as DFT relaxed it:
C2/m; a 6.390, b 11.592, c 6.554, α 90.0, β 105.8, γ 90.0
Cr 4g 0.500 0.671 0.000
I 4i 0.225 0.000 0.248
Br 8j 0.743 0.820 0.228
Cr has 6 I/Br at 2.51–2.72 Å.

The relaxation of CrIBr2 on the coarser k-mesh, printed by the script:
step   energy/eV  volume/Å³  force/(eV/Å)  pressure/GPa  cycles
   1  -141.32106    250.238         0.044        -0.774      20
   2  -141.34448    245.253         0.041        -0.582      13
   3  -141.36934    237.366        0.0255         -0.24      14
   4  -141.37312    233.514        0.0092         0.061      13

VASP's OSZICAR for CrIBr2, on the final 4×4×4 k-mesh:
       N       E                     dE             d eps       ncg     rms          rms(c)
DAV:   1     0.882882442016E+03    0.88288E+03   -0.33629E+04  5800   0.159E+03
DAV:   2    -0.334875221026E+02   -0.91637E+03   -0.87169E+03  8360   0.770E+02
DAV:   3    -0.160789735524E+03   -0.12730E+03   -0.12421E+03  8464   0.270E+02
DAV:   4    -0.167327001664E+03   -0.65373E+01   -0.63780E+01  7984   0.614E+01
DAV:   5    -0.167593073087E+03   -0.26607E+00   -0.26113E+00  8040   0.202E+01
DAV:   6    -0.167611621195E+03   -0.18548E-01   -0.18424E-01  8280   0.356E+00    0.239E+01
DAV:   7    -0.140716537751E+03    0.26895E+02   -0.29833E+01  7920   0.995E+01    0.117E+01
DAV:   8    -0.141151283432E+03   -0.43475E+00   -0.45871E+00  8680   0.397E+01    0.985E+00
DAV:   9    -0.141342658904E+03   -0.19138E+00   -0.50421E-01  7720   0.231E+01    0.672E+00
DAV:  10    -0.141282644889E+03    0.60014E-01   -0.62670E-01  8288   0.162E+01    0.232E+00
DAV:  11    -0.141381525734E+03   -0.98881E-01   -0.11033E-01  8000   0.469E+00    0.144E+00
DAV:  12    -0.141373425950E+03    0.80998E-02   -0.29455E-02  8312   0.600E+00    0.585E-01
DAV:  13    -0.141373985526E+03   -0.55958E-03   -0.76979E-03  8248   0.970E-01    0.269E-01
DAV:  14    -0.141373339670E+03    0.64586E-03   -0.19528E-03  8800   0.741E-01    0.132E-01
DAV:  15    -0.141373363243E+03   -0.23573E-04   -0.51942E-04  7392   0.216E-01    0.516E-02
DAV:  16    -0.141373357447E+03    0.57958E-05   -0.57662E-05  7248   0.843E-02    0.352E-02
DAV:  17    -0.141373343005E+03    0.14442E-04   -0.37394E-05  6880   0.115E-01    0.120E-02
DAV:  18    -0.141373347019E+03   -0.40132E-05   -0.71577E-06  3992   0.481E-02    0.742E-03
DAV:  19    -0.141373351845E+03   -0.48259E-05   -0.17304E-06  3168   0.321E-02    0.379E-03
DAV:  20    -0.141373353016E+03   -0.11718E-05   -0.15088E-06  3312   0.248E-02
   1 F= -.14137335E+03 E0= -.14137335E+03  d E =-.305230E-34  mag=     6.0000

CrI3, as DFT relaxed it:
R-3; a 6.892, b 6.892, c 20.014, α 90.0, β 90.0, γ 120.0
Cr 6c 0.000 0.000 0.166
I 18f 0.982 0.316 0.088
Cr has 6 I at 2.73 Å.

The relaxation of CrI3 on the coarser k-mesh, printed by the script:
step   energy/eV  volume/Å³  force/(eV/Å)  pressure/GPa  cycles
   1  -184.06081    304.132        0.0277        -0.875      19
   2  -184.09468    298.064        0.0294        -0.796      13
   3  -184.13826    288.537        0.0284        -0.604      13
   4  -184.16787    275.575         0.011        -0.071      13
   5  -184.16828    274.429        0.0083         0.044      12

VASP's OSZICAR for CrI3, on the final 5×4×4 k-mesh:
       N       E                     dE             d eps       ncg     rms          rms(c)
DAV:   1     0.787132597040E+03    0.78713E+03   -0.32439E+04  9744   0.153E+03
DAV:   2    -0.845483880090E+02   -0.87168E+03   -0.83406E+03 14848   0.780E+02
DAV:   3    -0.201820422535E+03   -0.11727E+03   -0.11447E+03 14360   0.256E+02
DAV:   4    -0.208303840275E+03   -0.64834E+01   -0.62775E+01 14032   0.656E+01
DAV:   5    -0.208635418651E+03   -0.33158E+00   -0.32312E+00 14536   0.223E+01
DAV:   6    -0.208658782645E+03   -0.23364E-01   -0.23195E-01 14288   0.373E+00    0.247E+01
DAV:   7    -0.183136821694E+03    0.25522E+02   -0.30768E+01 13752   0.101E+02    0.132E+01
DAV:   8    -0.183883666917E+03   -0.74685E+00   -0.32410E+00 14408   0.305E+01    0.107E+01
DAV:   9    -0.184175493754E+03   -0.29183E+00   -0.50435E-01 13016   0.227E+01    0.654E+00
DAV:  10    -0.184077595965E+03    0.97898E-01   -0.53843E-01 14400   0.178E+01    0.216E+00
DAV:  11    -0.184166435658E+03   -0.88840E-01   -0.10863E-01 13472   0.440E+00    0.131E+00
DAV:  12    -0.184168147877E+03   -0.17122E-02   -0.39640E-02 14464   0.638E+00    0.545E-01
DAV:  13    -0.184169174224E+03   -0.10263E-02   -0.69215E-03 13896   0.131E+00    0.282E-01
DAV:  14    -0.184168729243E+03    0.44498E-03   -0.18234E-03 14632   0.793E-01    0.123E-01
DAV:  15    -0.184168669325E+03    0.59918E-04   -0.48643E-04 12448   0.328E-01    0.608E-02
DAV:  16    -0.184168685482E+03   -0.16157E-04   -0.59582E-05 13448   0.798E-02    0.396E-02
DAV:  17    -0.184168681816E+03    0.36657E-05   -0.79299E-06  8056   0.315E-02    0.145E-02
DAV:  18    -0.184168691313E+03   -0.94966E-05   -0.86492E-06  7024   0.524E-02    0.103E-02
DAV:  19    -0.184168687094E+03    0.42183E-05   -0.12087E-06  5392   0.432E-02    0.592E-03
DAV:  20    -0.184168687722E+03   -0.62759E-06   -0.13433E-06  5672   0.188E-02
   1 F= -.18416869E+03 E0= -.18416869E+03  d E =-.267924E-12  mag=     6.0000

CrI2Br, as DFT relaxed it:
C2/m; a 6.843, b 11.459, c 6.973, α 90.0, β 108.2, γ 90.0
Cr 4h 0.500 0.661 0.500
I 8j 0.251 0.825 0.265
Br 4i 0.793 0.000 0.282
Cr has 6 I/Br at 2.53–2.73 Å.

The relaxation of CrI2Br on the coarser k-mesh, printed by the script:
step   energy/eV  volume/Å³  force/(eV/Å)  pressure/GPa  cycles
   1  -162.62574    282.676        0.0643        -0.992      21
   2  -162.65325    277.042        0.0665        -0.882      11
   3   -162.6955    266.138        0.0447        -0.458      14
   4  -162.70713     258.48        0.0315         0.102      14
   5  -162.70866    258.538        0.0111          0.04      12
   6  -162.70876    259.675         0.002        -0.019      14

VASP's OSZICAR for CrI2Br, on the final 4×4×4 k-mesh:
       N       E                     dE             d eps       ncg     rms          rms(c)
DAV:   1     0.855180439264E+03    0.85518E+03   -0.32628E+04  5512   0.155E+03
DAV:   2    -0.546426079767E+02   -0.90982E+03   -0.87078E+03  8504   0.784E+02
DAV:   3    -0.181172344188E+03   -0.12653E+03   -0.12375E+03  8416   0.265E+02
DAV:   4    -0.187814968763E+03   -0.66426E+01   -0.64914E+01  8056   0.634E+01
DAV:   5    -0.188078367434E+03   -0.26340E+00   -0.25916E+00  8096   0.204E+01
DAV:   6    -0.188098839722E+03   -0.20472E-01   -0.20371E-01  8328   0.369E+00    0.243E+01
DAV:   7    -0.161848584101E+03    0.26250E+02   -0.30470E+01  8032   0.100E+02    0.125E+01
DAV:   8    -0.162456116838E+03   -0.60753E+00   -0.38478E+00  8496   0.350E+01    0.103E+01
DAV:   9    -0.162702476204E+03   -0.24636E+00   -0.53582E-01  7792   0.236E+01    0.668E+00
DAV:  10    -0.162617548353E+03    0.84928E-01   -0.59103E-01  8464   0.172E+01    0.228E+00
DAV:  11    -0.162713327175E+03   -0.95779E-01   -0.11717E-01  7800   0.418E+00    0.137E+00
DAV:  12    -0.162708743040E+03    0.45841E-02   -0.36818E-02  8384   0.658E+00    0.487E-01
DAV:  13    -0.162709733990E+03   -0.99095E-03   -0.81537E-03  6504   0.561E-01    0.255E-01
DAV:  14    -0.162709270804E+03    0.46319E-03   -0.26130E-03  8776   0.738E-01    0.127E-01
DAV:  15    -0.162709273568E+03   -0.27637E-05   -0.55391E-04  7144   0.337E-01    0.568E-02
DAV:  16    -0.162709277512E+03   -0.39442E-05   -0.68191E-05  7736   0.132E-01    0.336E-02
DAV:  17    -0.162709268213E+03    0.92987E-05   -0.36515E-05  7240   0.898E-02    0.147E-02
DAV:  18    -0.162709272067E+03   -0.38539E-05   -0.48692E-06  3696   0.597E-02    0.950E-03
DAV:  19    -0.162709278031E+03   -0.59644E-05   -0.36737E-06  3400   0.370E-02    0.269E-03
DAV:  20    -0.162709278678E+03   -0.64703E-06   -0.24421E-06  3304   0.376E-02
   1 F= -.16270928E+03 E0= -.16270928E+03  d E =-.844811E-47  mag=     6.0000
